# A search under pressure: PtPb3Cl10

DFT here is VASP in r²SCAN+rVV10.

S7 at 5 GPa, as DFT relaxed it:
P-1; a 8.683, b 8.688, c 9.348, α 104.9, β 106.5, γ 101.3
Pt 2i 0.293 0.428 0.670
Pb 2i 0.976 0.917 0.196
Pb 2i 0.694 0.213 0.487
Pb 2i 0.688 0.229 0.976
Cl 2i 0.527 0.736 0.325
Cl 2i 0.295 0.450 0.432
Cl 2i 0.335 0.006 0.852
Cl 2i 0.114 0.632 0.188
Cl 2i 0.036 0.204 0.102
Cl 2i 0.339 0.024 0.310
Cl 2i 0.933 0.813 0.472
Cl 2i 0.882 0.406 0.325
Cl 2i 0.706 0.592 0.086
Cl 2i 0.508 0.672 0.795
Pt has 6 Cl at 2.29–2.34 Å; Pb has 8 or 9 Cl at 2.67–3.23 Å.

VASP's OSZICAR for S7 at 5 GPa, and the stress from its OUTCAR, to which the script adds a correction for the finite basis (the Pulay stress):
       N       E                     dE             d eps       ncg     rms          rms(c)
DAV:   1    -0.581735266076E+03   -0.58174E+03   -0.49855E+00  5841   0.120E+01    0.768E+00
DAV:   2    -0.581690021318E+03    0.45245E-01   -0.46866E-01  7461   0.435E+00    0.233E+00
DAV:   3    -0.581702582901E+03   -0.12562E-01   -0.12641E-01  7434   0.148E+00    0.140E+00
DAV:   4    -0.581704225850E+03   -0.16429E-02   -0.11657E-02  7884   0.544E-01    0.676E-01
DAV:   5    -0.581704627350E+03   -0.40150E-03   -0.38895E-03  6795   0.412E-01    0.366E-01
DAV:   6    -0.581704397201E+03    0.23015E-03   -0.86006E-04  6993   0.202E-01    0.159E-01
DAV:   7    -0.581704425174E+03   -0.27973E-04   -0.22713E-04  7488   0.528E-02    0.154E-01
DAV:   8    -0.581704424532E+03    0.64215E-06   -0.55511E-06  3204   0.145E-02
   1 F= -.58170442E+03 E0= -.58170442E+03  d E =-.362138E-33
  in kB      49.11983    48.99168    49.42419     0.20746     0.08324    -0.02020
  external pressure =       49.18 kB  Pullay stress =        0.00 kB

S13 at 5 GPa, as DFT relaxed it:
P-1; a 8.189, b 8.890, c 10.173, α 108.5, β 109.2, γ 100.9
Pt 2i 0.256 0.860 0.152
Pb 2i 0.024 0.452 0.713
Pb 2i 0.666 0.815 0.035
Pb 2i 0.654 0.733 0.478
Cl 2i 0.613 0.353 0.877
Cl 2i 0.545 0.055 0.267
Cl 2i 0.307 0.491 0.379
Cl 2i 0.143 0.148 0.680
Cl 2i 0.036 0.713 0.577
Cl 2i 0.386 0.559 0.748
Cl 2i 0.041 0.329 0.980
Cl 2i 0.861 0.922 0.820
Cl 2i 0.755 0.158 0.081
Cl 2i 0.717 0.130 0.612
Pt has 6 Cl at 2.29–2.33 Å; Pb has 6 or 8 Cl at 2.68–3.30 Å.

VASP's OSZICAR for S13 at 5 GPa, and the stress from its OUTCAR, to which the script adds a correction for the finite basis (the Pulay stress):
       N       E                     dE             d eps       ncg     rms          rms(c)
DAV:   1    -0.581573919829E+03   -0.58157E+03   -0.49467E+00  5850   0.119E+01    0.776E+00
DAV:   2    -0.581531221929E+03    0.42698E-01   -0.46243E-01  7587   0.430E+00    0.236E+00
DAV:   3    -0.581543782153E+03   -0.12560E-01   -0.12388E-01  7587   0.145E+00    0.140E+00
DAV:   4    -0.581545450718E+03   -0.16686E-02   -0.11084E-02  7956   0.527E-01    0.716E-01
DAV:   5    -0.581545956294E+03   -0.50558E-03   -0.32504E-03  6804   0.373E-01    0.370E-01
DAV:   6    -0.581545737444E+03    0.21885E-03   -0.75856E-04  6831   0.191E-01    0.160E-01
DAV:   7    -0.581545762588E+03   -0.25144E-04   -0.19283E-04  7407   0.527E-02    0.149E-01
DAV:   8    -0.581545762927E+03   -0.33876E-06   -0.73693E-06  3258   0.154E-02
   1 F= -.58154576E+03 E0= -.58154576E+03  d E =-.120234E-35
  in kB      49.04858    49.18974    49.24948    -0.08984    -0.01049    -0.50251
  external pressure =       49.16 kB  Pullay stress =        0.00 kB

P1 at 5 GPa, as DFT relaxed it:
P1; a 8.779, b 8.781, c 8.804, α 103.2, β 103.1, γ 99.8
Pt 0.027 0.062 0.932
Pt 0.445 0.481 0.605
Pb 0.230 0.635 0.143
Pb 0.970 0.641 0.542
Pb 0.606 0.007 0.541
Pb 0.734 0.771 0.047
Pb 0.096 0.131 0.456
Pb 0.600 0.267 0.143
Cl 0.442 0.724 0.769
Cl 0.307 0.342 0.742
Cl 0.502 0.941 0.167
Cl 0.241 0.277 0.074
Cl 0.935 0.208 0.762
Cl 0.173 0.970 0.762
Cl 0.904 0.538 0.167
Cl 0.198 0.471 0.429
Cl 0.435 0.234 0.428
Cl 0.577 0.613 0.455
Cl 0.264 0.862 0.455
Cl 0.817 0.853 0.767
Cl 0.114 0.925 0.122
Cl 0.890 0.150 0.122
Cl 0.072 0.589 0.834
Cl 0.688 0.478 0.769
Cl 0.512 0.548 0.082
Cl 0.554 0.108 0.834
Cl 0.839 0.875 0.393
Cl 0.826 0.299 0.455
Pt has 6 Cl at 2.29–2.34 Å; Pb has 6 to 10 Cl at 2.64–3.30 Å.

VASP's OSZICAR for P1 at 5 GPa, and the stress from its OUTCAR, to which the script adds a correction for the finite basis (the Pulay stress):
       N       E                     dE             d eps       ncg     rms          rms(c)
DAV:   1    -0.581495321288E+03   -0.58150E+03   -0.49189E+00  5760   0.122E+01    0.765E+00
DAV:   2    -0.581417717349E+03    0.77604E-01   -0.45570E-01  7443   0.454E+00    0.237E+00
DAV:   3    -0.581433111972E+03   -0.15395E-01   -0.15798E-01  7209   0.154E+00    0.143E+00
DAV:   4    -0.581434548316E+03   -0.14363E-02   -0.12966E-02  8019   0.590E-01    0.768E-01
DAV:   5    -0.581435307815E+03   -0.75950E-03   -0.50216E-03  6885   0.483E-01    0.410E-01
DAV:   6    -0.581434863566E+03    0.44425E-03   -0.11404E-03  7218   0.261E-01    0.134E-01
DAV:   7    -0.581434902478E+03   -0.38912E-04   -0.32496E-04  7479   0.654E-02    0.140E-01
DAV:   8    -0.581434899489E+03    0.29897E-05   -0.82517E-06  3285   0.195E-02
   1 F= -.58143490E+03 E0= -.58143490E+03  d E =-.283145E-14
  in kB      49.12922    49.10103    48.89340     0.03754     0.10127     0.02986
  external pressure =       49.04 kB  Pullay stress =        0.00 kB

PtPbCl6 at 5 GPa, as DFT relaxed it:
C2/c; a 9.055, b 7.569, c 10.111, α 90.0, β 93.6, γ 90.0
Pt 4c 0.250 0.750 0.500
Pb 4e 0.500 0.530 0.750
Cl 8f 0.478 0.839 0.591
Cl 8f 0.682 0.197 0.714
Cl 8f 0.181 0.957 0.004
Pt has 6 Cl at 2.31–2.32 Å; Pb has 10 Cl at 2.84–3.14 Å.

VASP's OSZICAR for PtPbCl6 at 5 GPa, and the stress from its OUTCAR, to which the script adds a correction for the finite basis (the Pulay stress):
       N       E                     dE             d eps       ncg     rms          rms(c)
DAV:   1    -0.297368865131E+03   -0.29737E+03   -0.30462E+00  3872   0.118E+01    0.755E+00
DAV:   2    -0.297257644251E+03    0.11122E+00   -0.39494E-01  4808   0.524E+00    0.231E+00
DAV:   3    -0.297272643646E+03   -0.14999E-01   -0.13521E-01  4632   0.175E+00    0.127E+00
DAV:   4    -0.297273861674E+03   -0.12180E-02   -0.13611E-02  5064   0.590E-01    0.676E-01
DAV:   5    -0.297274443223E+03   -0.58155E-03   -0.29171E-03  4720   0.424E-01    0.300E-01
DAV:   6    -0.297274200744E+03    0.24248E-03   -0.67050E-04  4920   0.220E-01    0.123E-01
DAV:   7    -0.297274222841E+03   -0.22097E-04   -0.16224E-04  4392   0.498E-02    0.125E-01
DAV:   8    -0.297274230763E+03   -0.79222E-05   -0.22929E-05  4064   0.310E-02    0.363E-02
DAV:   9    -0.297274225656E+03    0.51077E-05   -0.86089E-06  2272   0.242E-02    0.351E-02
DAV:  10    -0.297274224530E+03    0.11260E-05   -0.28684E-06  2176   0.154E-02
   1 F= -.29727422E+03 E0= -.29727422E+03  d E =-.154150-111
  in kB      48.91496    48.79401    49.24528     0.00000    -0.00000    -0.08557
  external pressure =       48.98 kB  Pullay stress =        0.00 kB

PbCl2 at 5 GPa, as DFT relaxed it:
Pnma; a 7.201, b 4.389, c 8.785, α 90.0, β 90.0, γ 90.0
Pb 4c 0.741 0.250 0.887
Cl 4c 0.531 0.250 0.173
Cl 4c 0.355 0.750 0.432
Pb has 9 Cl at 2.83–3.33 Å.

VASP's OSZICAR for PbCl2 at 5 GPa, and the stress from its OUTCAR, to which the script adds a correction for the finite basis (the Pulay stress):
       N       E                     dE             d eps       ncg     rms          rms(c)
DAV:   1    -0.285105031941E+03   -0.28511E+03   -0.24653E+00  2392   0.130E+01    0.191E+00
DAV:   2    -0.285116633109E+03   -0.11601E-01   -0.17870E-01  3136   0.394E+00    0.161E+00
DAV:   3    -0.285119493972E+03   -0.28609E-02   -0.12371E-02  2920   0.140E+00    0.160E-01
DAV:   4    -0.285119529450E+03   -0.35478E-04   -0.12304E-03  3152   0.488E-01    0.132E-01
DAV:   5    -0.285119582618E+03   -0.53168E-04   -0.11816E-04  3232   0.807E-02    0.805E-02
DAV:   6    -0.285119608117E+03   -0.25498E-04   -0.37855E-05  1960   0.413E-02    0.766E-03
DAV:   7    -0.285119608915E+03   -0.79835E-06   -0.35570E-06  1152   0.181E-02
   1 F= -.28511961E+03 E0= -.28511961E+03  d E =-.245515E-29
  in kB      52.07456    51.94196    52.04773     0.00000     0.00000     0.00000
  external pressure =       52.02 kB  Pullay stress =        0.00 kB
